# The study of a defect in HSE06 for S11: Lu3B8Sb5O24

Its self-consistent runs, the preliminary ones and those for corrections included. Energies and band edges depend on the cutoff and k-points, and different programs and functionals share no zero. A gap that is reported also takes in k-points off these meshes
| Program | Functional | Cutoff (eV) | Cell | Å³/atom | k-points | Energy (eV) | Band edges on its mesh (eV) | Pressure (GPa) | Largest force (eV/Å) |
| --- | --- | --- | --- | --- | --- | --- | --- | --- | --- |
| Our DFT code | r2scan+rvv10 | 500 | Lu3Sb5B8O24 | 11.926 | 14 | −91634.54629 | 7.5419 11.6650 | −0.501 | 0.1521 |
| Our DFT code | r2scan+rvv10 | 500 | Lu3Sb5B8O24 | 11.877 | 14 | −91634.55394 | 7.6139 11.7328 | −0.002 | 0.0058 |
| Our DFT code | r2scan+rvv10 | 500 | Lu3Sb5B8O24 | 11.877 | 42 | −91634.55396 | 7.6107 11.7216 | −0.002 | 0.0058 |
| Our DFT code | r2scan (the frozen core as stored) | 500 | Lu3Sb5B8O24 | 11.877 | 14 | −91660.23991 | 7.6242 11.7837 | 1.092 | 0.0841 |
| Our DFT code | r2scan (the frozen core as stored) | 500 | Lu3Sb5B8O24 | 11.877 | 42 | −91660.23993 | 7.6209 11.7727 | 1.092 | 0.0841 |
| Our DFT code | r2scan (the frozen core as stored) | 500 | Lu3Sb5B8O24 | 11.877 | 42 | −91660.23993 | 7.6209 11.7727 |  |  |
| Our DFT code | hse06 (the frozen core as stored) | 500 | Lu3Sb5B8O24 | 11.877 | 7 | −91533.62215 | 7.0656 12.0483 |  |  |
| Our DFT code | r2scan (the frozen core as stored) | 500 | Lu3Sb5B8O24 | 11.877 | 23 | −91660.23988 | 7.6242 11.7855 | 1.092 | 0.0841 |
| VASP | r2scan | 420 | Lu3Sb5B8O24 | 11.877 | 23 | −543.18105 |  | −0.843 | 0.1047 |
| VASP | r2scan+rvv10 | 420 | Lu3Sb5B8O24 | 11.877 | 23 | −535.54865 |  | −1.916 | 0.1278 |
| Our DFT code | r2scan | 500 | Lu3Sb5B8O24 | 11.877 | 14 | −91660.21473 | 7.6264 11.7847 | 1.146 | 0.0688 |
| Our DFT code | r2scan | 500 | Lu3Sb5B8O24 | 11.877 | 42 | −91660.21475 | 7.6231 11.7736 | 1.146 | 0.0688 |
| Our DFT code | r2scan | 500 | Lu3Sb5B8O24 | 11.877 | 14 | −91660.21473 | 7.6264 11.7847 |  |  |
| VASP | r2scan+rvv10 | 420 | Lu3Sb5B8O24 | 11.877 | 23 | −535.54865 |  | −1.908 | 0.1277 |

Its other runs
| Program | Run | Functional | Cutoff or basis | Atoms | k-mesh | Charge | Energy (eV) | Levels round the gap (eV) |
| --- | --- | --- | --- | --- | --- | --- | --- | --- |
| VASP | supercell | pbesol | 420 eV | 80 | one point |  | −623.24928 | 3.123 3.259 6.937 7.000 |
| VASP | supercell | pbesol | 420 eV | 81 | one point | -2 | −619.58102 | 3.348 3.605 6.997 7.124 |
| VASP | supercell | pbesol | 420 eV | 81 | one point | -2 | −619.88856 | 3.336 3.566 6.933 7.023 |
| VASP | supercell | pbesol | 420 eV | 81 | one point |  | −628.53808 | 3.194 3.357 6.030 6.859 |
| VASP | supercell | pbesol | 420 eV | 81 | one point |  | −628.70142 | 3.127 3.217 5.886 6.885 |
| VASP | supercell | pbesol | 420 eV | 81 | one point |  | −626.68227 | 3.143 3.365 6.660 7.016 |
| VASP | supercell | pbesol | 420 eV | 81 | one point |  | −626.36199 | 3.344 3.442 6.473 6.983 |
| VASP | supercell | pbesol | 420 eV | 81 | one point |  | −626.64213 | 3.180 3.339 7.006 7.066 |
| VASP | supercell | pbesol | 420 eV | 81 | one point | -1 | −623.77083 | 3.309 3.938 6.966 7.024; 3.195 3.317 4.367 6.970 |
| VASP | supercell | pbesol | 420 eV | 81 | one point | -1 | −623.72263 | 3.342 4.188 6.934 7.003; 3.191 3.368 4.613 6.941 |
| VASP | supercell | r2scan+rvv10 | 420 eV | 80 | one point |  | −1071.13467 | 2.942 3.063 7.268 7.317 |
| VASP | supercell | r2scan+rvv10 | 420 eV | 81 | one point | -2 | −1068.57077 | 3.145 3.377 7.205 7.295 |
| VASP | supercell | r2scan+rvv10 | 420 eV | 81 | one point |  | −1077.42467 | 2.931 3.011 6.420 7.174 |
| VASP | supercell | r2scan+rvv10 | 420 eV | 81 | one point | -1 | −1072.53553 | 3.111 3.796 7.281 7.359; 2.975 3.124 4.709 7.285 |
| VASP | supercell distorted for a carrier | pbesol | 420 eV | 81 | one point | -2 | −619.02796 | 3.368 5.140 6.843 7.006 |
| VASP | supercell distorted for a carrier | pbesol | 420 eV | 81 | one point | -2 | −619.03115 | 3.360 5.137 6.831 7.005 |
| VASP | supercell distorted for a carrier | pbesol | 420 eV | 81 | one point | -2 | −619.03771 | 3.359 5.131 6.839 7.011 |
| VASP | supercell distorted for a carrier | pbesol | 420 eV | 81 | one point | -2 | −619.04745 | 3.365 5.120 6.846 7.015 |
| VASP | supercell distorted for a carrier | r2scan+rvv10 | 420 eV | 81 | one point | -2 | −1067.52057 | 3.208 5.319 7.085 7.323 |
| VASP | supercell | pbesol | 420 eV | 81 | one point | -2 | −619.88905 | 3.330 3.553 6.925 7.024 |
| VASP | supercell | pbesol | 420 eV | 80 | one point |  | −623.24518 | 3.122 3.264 6.925 6.992 |
| VASP | supercell | hse06 | 420 eV | 81 | one point |  | −731.78760 | 2.335 2.421 6.752 7.479 |
| VASP | supercell | hse06 | 420 eV | 81 | one point | -1 | −726.75828 | 2.544 3.261 7.579 7.657; 2.389 2.565 4.919 7.583 |
| VASP | supercell | hse06 | 420 eV | 80 | one point |  | −724.60394 | 2.378 2.497 7.575 7.630 |
| VASP | supercell | hse06 | 420 eV | 81 | one point | -2 | −722.90777 | 2.567 2.826 7.515 7.592 |
| VASP | supercell | hse06 | 420 eV | 81 | one point | -1 | −726.73788 | 2.534 3.102 7.591 7.635; 2.400 2.559 4.734 7.595 |
